# Phonons of Pb3O4 in DFT: Li2Pb3XeO9

Calculated with VASP (r²SCAN+rVV10) and phonopy.

## The displacements

| Run | Atom | Displacement (Å) | Energy above the undisplaced cell (meV) | Restoring force over displacement (eV/Å²) | Electronic steps |
| --- | --- | --- | --- | --- | --- |
| 1 | O 1 | −0.0158 0.0000 −0.0123 | 2.22 | 9.418 | 9 |
| 2 | O 1 | 0.0000 −0.0162 −0.0118 | 1.76 | 7.491 | 9 |
| 3 | O 9 | −0.0158 0.0000 −0.0123 | 1.76 | 8.067 | 9 |
| 4 | O 9 | 0.0000 −0.0162 −0.0118 | 1.86 | 9.012 | 9 |
| 5 | O 17 | −0.0158 0.0000 −0.0123 | 1.25 | 4.959 | 10 |
| 6 | O 17 | 0.0158 0.0000 −0.0123 | 2.95 | 13.240 | 9 |
| 7 | O 17 | 0.0000 −0.0162 −0.0118 | 1.42 | 5.834 | 9 |
| 8 | Pb 33 | −0.0158 0.0000 −0.0123 | 1.86 | 7.896 | 9 |
| 9 | Pb 33 | 0.0000 −0.0162 −0.0118 | 2.36 | 11.161 | 11 |
| 10 | Pb 41 | −0.0158 0.0000 −0.0123 | 2.28 | 10.134 | 9 |
| 11 | Pb 41 | 0.0000 −0.0162 −0.0118 | 1.77 | 7.856 | 9 |
| 12 | Pb 49 | −0.0158 0.0000 −0.0123 | 4.20 | 19.744 | 9 |
| 13 | Pb 49 | 0.0000 −0.0162 −0.0118 | 4.40 | 20.905 | 11 |
| 14 | O 1 | 0.0158 0.0000 0.0123 | 1.99 | 9.226 | 9 |
| 15 | O 1 | 0.0000 0.0162 0.0118 | 1.82 | 7.993 | 9 |
| 16 | O 9 | 0.0158 0.0000 0.0123 | 1.85 | 7.530 | 9 |
| 17 | O 9 | 0.0000 0.0162 0.0118 | 2.26 | 9.133 | 11 |
| 18 | O 17 | 0.0158 0.0000 0.0123 | 1.24 | 5.089 | 9 |
| 19 | O 17 | −0.0158 0.0000 0.0123 | 2.91 | 13.631 | 9 |
| 20 | O 17 | 0.0000 0.0162 0.0118 | 1.36 | 5.674 | 10 |
| 21 | Pb 33 | 0.0158 0.0000 0.0123 | 1.72 | 7.568 | 9 |
| 22 | Pb 33 | 0.0000 0.0162 0.0118 | 2.40 | 10.320 | 9 |
| 23 | Pb 41 | 0.0158 0.0000 0.0123 | 2.41 | 10.961 | 9 |
| 24 | Pb 41 | 0.0000 0.0162 0.0118 | 1.79 | 7.467 | 10 |
| 25 | Pb 49 | 0.0158 0.0000 0.0123 | 4.25 | 20.040 | 10 |
| 26 | Pb 49 | 0.0000 0.0162 0.0118 | 4.39 | 20.636 | 9 |

## The run that the report quotes

```
DAV:   5    -0.158462093128E+04    0.10052E-02   -0.14003E-02  9880   0.702E-01    0.734E-02
DAV:   6    -0.158462109372E+04   -0.16244E-03   -0.21176E-03  9368   0.231E-01    0.633E-02
DAV:   7    -0.158462104113E+04    0.52595E-04   -0.27829E-04  8920   0.105E-01    0.204E-02
DAV:   8    -0.158462103703E+04    0.40991E-05   -0.78975E-05  8360   0.357E-02    0.919E-03
DAV:   9    -0.158462103527E+04    0.17566E-05   -0.54595E-06  4760   0.180E-02    0.617E-03
DAV:  10    -0.158462103702E+04   -0.17437E-05   -0.36564E-06  4336   0.125E-02    0.219E-03
DAV:  11    -0.158462103662E+04    0.39363E-06   -0.16854E-06  3376   0.116E-02
   1 F= -.15846210E+04 E0= -.15846210E+04  d E =-.117495E-47
```

```
  FREE ENERGIE OF THE ION-ELECTRON SYSTEM (eV)
  ---------------------------------------------------
  free  energy   TOTEN  =     -1584.62103662 eV

  energy  without entropy=    -1584.62103662  energy(sigma->0) =    -1584.62103662
 POSITION                                       TOTAL-FORCE (eV/Angst)
 -----------------------------------------------------------------------------------
      0.83556     -1.19351     -3.30666         0.008654     -0.001873      0.002851
      0.83556     -1.19351     -9.91998         0.038053     -0.066159     -0.064453
     -0.83556     -7.91049     -9.91998        -0.007671      0.001149      0.010161
     -0.83556     -7.91049    -16.53331        -0.000725     -0.024738     -0.014315
     -3.42906     -3.35849     -9.91998         0.018932      0.005691      0.002466
      5.10018     -3.35849     -9.91998         0.001575      0.005338     -0.001032
     -5.10018     -5.74551     -9.91998        -0.002748      0.005043     -0.001630
      3.42906     -5.74551     -9.91998        -0.006190      0.001723      0.000102
      1.21380     -0.82765     -6.61332        -0.008735     -0.031142     -0.024616
     -7.31545     -0.82765     -6.61332        -0.006438     -0.010969      0.011024
     -1.21380     -8.27635    -13.22664         0.042645     -0.026342     -0.046703
      7.31545     -8.27635    -13.22664         0.005468      0.009475      0.001948
     -3.05083     -3.72435    -13.22664        -0.008297      0.016703      0.000593
     -3.05083     -3.72435     -6.61332        -0.001946      0.013162     -0.001883
      3.05083     -5.37965     -6.61332         0.003627     -0.012446     -0.001604
      3.05083     -5.37965    -13.22664         0.008093     -0.003537      0.002751
     -5.73665     -2.98701     -8.26310        -0.001148      0.000021      0.003231
      2.79259     -2.98701     -8.26310        -0.003282      0.005730     -0.002836
     -2.79259     -6.11699     -8.26310         0.001994      0.002811      0.002445
     -2.79259     -6.11699    -14.87642        -0.005846      0.003290     -0.003083
     -1.47203     -1.56499    -11.57686         0.010268      0.001100      0.010327
     -1.47203     -1.56499     -4.96354        -0.009749     -0.009965     -0.003464
     -7.05722     -7.53901    -11.57686        -0.001871     -0.013474     -0.004562
      1.47203     -7.53901    -11.57686         0.005063      0.004017      0.008782
     -1.47203     -1.56499     -8.26310        -0.055039     -0.074709     -0.014639
      7.05722     -1.56499     -8.26310        -0.001943      0.001426      0.005320
      1.47203     -7.53901    -14.87642        -0.052504     -0.067542     -0.010652
      1.47203     -7.53901     -8.26310         0.002189     -0.001594      0.004718
      2.79259     -2.98701     -4.96354        -0.001511     -0.001541     -0.004149
      2.79259     -2.98701    -11.57686        -0.003158      0.006629      0.002413
     -2.79259     -6.11699    -11.57686        -0.006340      0.003785      0.004971
      5.73665     -6.11699    -11.57686         0.002008      0.001585     -0.001632
     -5.38482     -1.53664     -9.91998        -0.000586     -0.001599     -0.001304
      3.14443     -1.53664     -9.91998         0.036465     -0.016068     -0.000285
     -3.14443     -7.56736     -9.91998        -0.001646      0.004308     -0.003345
      5.38482     -7.56736     -9.91998        -0.005926      0.008314      0.003832
     -1.12020     -3.01536     -9.91998        -0.021802     -0.039772     -0.023322
     -1.12020     -3.01536     -3.30666         0.006012      0.002999     -0.001968
      1.12020     -6.08864    -16.53330        -0.004426     -0.018039      0.028002
      1.12020     -6.08864     -9.91998        -0.004315     -0.010057     -0.006146
      5.57042     -1.40068     -6.61332        -0.005898     -0.001796     -0.005847
     -2.95883     -1.40068     -6.61332        -0.004294      0.014463      0.022431
     -5.57042     -7.70332    -13.22664         0.003920      0.003702     -0.001742
      2.95883     -7.70332    -13.22664        -0.024637     -0.005076     -0.017424
      1.30579     -3.15132     -6.61332         0.003548      0.002218      0.012977
      1.30579     -3.15132    -13.22664        -0.001538     -0.004926     -0.005152
     -1.30579     -5.95268    -13.22664         0.021034     -0.037945     -0.009384
     -1.30579     -5.95268     -6.61332         0.001295     -0.001812      0.000092
      0.00000     -0.01618     -8.27319         0.069931      0.320550      0.269081
     -0.00000      0.00000     -1.64811        -0.003591      0.004980     -0.010629
     -4.26462     -4.55200    -11.57853         0.000180     -0.007877      0.000011
      4.26462     -4.55200    -11.57853         0.000093     -0.007931     -0.000145
     -0.00000      0.00000    -11.57853        -0.013601      0.037050     -0.060989
     -0.00000      0.00000     -4.96521        -0.013698      0.027649     -0.061970
     -4.26462     -4.55200     -8.26143        -0.005459     -0.007919      0.000182
      4.26462     -4.55200     -8.26143         0.005514     -0.008064      0.000197
 -----------------------------------------------------------------------------------
    total drift:                                0.000066      0.000001     -0.000247
```

## Frequencies at the wave vectors that the supercell holds, in THz

(0.500, 0.500, 0.500): 0.99 0.99 1.08 1.08 1.27 1.27 1.41 1.41 1.46 1.46 1.56 1.56 2.13 2.13 2.22 2.22 2.22 2.22 2.29 2.29 3.12 3.12 3.18 3.18 3.20 3.20 3.24 3.24 3.78 3.78 3.90 3.90 4.30 4.30 4.35 4.35 5.10 5.10 5.16 5.16 5.20 5.20 5.28 5.28 8.43 8.43 8.45 8.45 8.62 8.62 8.81 8.81 10.89 10.89 10.90 10.90 11.11 11.11 11.14 11.14 11.97 11.97 12.01 12.01 13.11 13.11 13.21 13.21 14.30 14.30 14.52 14.52 15.16 15.16 15.39 15.39 15.87 15.87 15.91 15.91 16.05 16.05 16.11 16.11

Further known sources of error: the phonons' missing dipole–dipole term.
